# A search for the first reaction for S99: Fr3Pd5

Its self-consistent runs, the preliminary ones and those for corrections included. Energies and band edges depend on the cutoff and k-points, and different programs and functionals share no zero
| Program | Functional | Cutoff (eV) | Cell | Å³/atom | k-points | Energy (eV) | Pressure (GPa) | Largest force (eV/Å) |
| --- | --- | --- | --- | --- | --- | --- | --- | --- |
| VASP | r2scan+rvv10 (spin) | 500 | Fr2Pd3 | 39.167 | 12 | −187.03340 |  | 0.0529 |
| VASP | r2scan+rvv10 | 600 | Fr2Pd3 | 34.993 | 18 | −187.04615 | 0.001 | 0.0167 |
| VASP | r2scan+rvv10 | 600 | Fr2Pd3 | 35.082 | 18 | −187.02482 | −0.026 | 0.0199 |
| VASP | r2scan+rvv10 (spin) | 500 | Fr2Pd3 | 35.082 | 43 | −187.02520 |  | 0.0616 |
| VASP | r2scan+rvv10 | 500 | Fr2Pd3 | 35.082 | 43 | −187.02520 |  | 0.0602 |
| VASP | r2scan+rvv10 | 600 | Fr2Pd3 | 35.082 | 82 | −187.09971 | −0.124 | 0.0605 |
| VASP | r2scan+rvv10 (spin) | 500 | Al10O16 | 9.125 | 8 | −240.58110 |  | 0.3450 |
| VASP | r2scan+rvv10 (spin) | 600 | Al10O16 | 9.067 | 8 | −240.60409 | 0.069 | 0.0064 |
| VASP | r2scan+rvv10 | 500 | Al10O16 | 9.067 | 10 | −240.20850 |  | 0.4607 |
| VASP | r2scan+rvv10 (spin) | 500 | Al10O16 | 9.067 | 10 | −240.61186 |  | 0.0063 |
| VASP | r2scan+rvv10 (spin) | 500 | Al10O16 | 9.067 | 10 | −240.59540 |  | 0.0713 |
| VASP | r2scan+rvv10 (spin) | 500 | Al10O16 | 9.067 | 18 | −240.40103 |  | 0.2468 |
| VASP | r2scan+rvv10 (spin) | 600 | Al10O16 | 9.067 | 24 | −240.60616 | 0.078 | 0.0062 |
| VASP | r2scan+rvv10 (spin) | 500 | Al4O6 | 8.514 | 13 | −95.09788 |  | 0.0294 |
| VASP | r2scan+rvv10 | 600 | Al4O6 | 8.441 | 10 | −95.10422 | 0.030 | 0.0027 |
| VASP | r2scan+rvv10 | 600 | Al4O6 | 8.441 | 32 | −95.10554 | 0.064 | 0.0028 |
| VASP | r2scan+rvv10 (spin) | 500 | Al4O6 | 9.364 | 20 | −94.79500 |  | 0.0631 |
| VASP | r2scan+rvv10 | 600 | Al4O6 | 9.300 | 13 | −94.79479 | 0.026 | 0.0050 |
| VASP | r2scan+rvv10 | 600 | Al4O6 | 9.300 | 69 | −94.79680 | 0.010 | 0.0049 |
| VASP | r2scan+rvv10 (spin) | 500 | Al16O24 | 8.998 | 8 | −379.15759 |  | 0.0680 |
| VASP | r2scan+rvv10 | 600 | Al16O24 | 8.921 | 6 | −379.18509 | −0.019 | 0.0153 |
| VASP | r2scan+rvv10 | 600 | Al16O24 | 8.921 | 18 | −379.18873 | 0.033 | 0.0154 |
| VASP | r2scan+rvv10 (spin) | 500 | Al4Pd20 | 14.641 | 8 | −458.74962 |  | 0.0868 |
| VASP | r2scan+rvv10 | 600 | Al4Pd20 | 14.466 | 12 | −459.28886 | −0.096 | 0.0115 |
| VASP | r2scan+rvv10 (spin) | 500 | Al4Pd20 | 14.466 | 22 | −458.84929 |  | 0.0360 |
| VASP | r2scan+rvv10 | 500 | Al4Pd20 | 14.466 | 22 | −458.84929 |  | 0.0337 |
| VASP | r2scan+rvv10 | 600 | Al4Pd20 | 14.466 | 36 | −459.08646 | 0.085 | 0.0382 |
| VASP | r2scan+rvv10 (spin) | 500 | Fr2Al2O4 | 17.506 | 8 | −182.41941 |  | 0.0000 |
| VASP | r2scan+rvv10 | 600 | Fr2Al2O4 | 17.039 | 4 | −182.43635 | 0.041 | 0.0000 |
| VASP | r2scan+rvv10 | 600 | Fr2Al2O4 | 17.039 | 10 | −182.43914 | 0.009 | 0.0000 |
| VASP | r2scan+rvv10 (spin) | 500 | Fr4Al4O8 | 17.506 | 10 | −364.83150 |  | 0.0081 |
| VASP | r2scan+rvv10 | 600 | Fr4Al4O8 | 17.054 | 8 | −364.87602 | −0.086 | 0.0238 |
| VASP | r2scan+rvv10 | 600 | Fr4Al4O8 | 17.054 | 20 | −364.87833 | −0.084 | 0.0237 |
